# Thermal conductivity of the lattice: Os5Pd3, polymorph S5

Os5Pd3 is treated as an alloy, with no charges.

Thermal conductivity of the lattice of polymorph S5, from three-phonon and isotope scattering in the learned potential (phono3py, relaxation times, with the terms between branches)
| T (K) | Mean over directions (W/(m K)) | Share from coherence between branches |
| --- | --- | --- |
| 100 | 34.8 | 0% |
| 200 | 21.3 | 1% |
| 300 | 15.4 | 2% |
| 600 | 8.57 | 5% |
| 900 | 6.06 | 8% |

At 300 K, in W/(m K)
| Mean | Error bar | Along a | Along b | Along c | Mean with 30 nm grains |
| --- | --- | --- | --- | --- | --- |
| 15 | ±3 | 20.6 | 20.6 | 5.12 | 8.58 |

Sources of the error bar of S5, added in quadrature
| Source | Arithmetic | Change (W/(m K)) |
| --- | --- | --- |
| Mesh, carried on to an endless one | (15.409 − 15.313)/(∛(768/432) − 1) | 0.454 |
| Range of the constants | 18.317 − 15.313 | 3.004 |

Diffusivity κ/C and effusivity √(κC) of S5, from the mean conductivity and the harmonic heat capacity
| T (K) | κ (W/(m K)) | C (MJ/(m³ K)) | Diffusivity (mm²/s) | Effusivity (W √s/(m² K)) |
| --- | --- | --- | --- | --- |
| 100 | 34.8 | 1.88 | 18.5 | 8100 |
| 300 | 15.4 | 2.76 | 5.58 | 6520 |
| 600 | 8.57 | 2.87 | 2.98 | 4960 |

The modes of S5 at 300 K, with medians weighted by the heat carried as particles
| Median frequency (THz) | Speed (km/s) | Lifetime (ps) | Mean free path (nm) |
| --- | --- | --- | --- |
| 4.2 | 1.57 | 15 | 25 |

Anharmonicity of S5
| T (K) | Width ÷ frequency, capped at 100%, mean by heat capacity | Heat capacity in overdamped modes | Anharmonic share of the rms force |
| --- | --- | --- | --- |
| 100 | 0.1% | 0.0% | 9% |
| 300 | 0.4% | 0.0% | 14% |
| 600 | 0.9% | 0.0% | 20% |

Limits and warnings
The bar is the mean's alone, and covers the mesh and the range of the third-order constants, but those constants weren't tested against DFT for S5. It doesn't cover the harmonic supercell's size, four-phonon scattering, the shift of frequencies with temperature or defects, which may matter more.
In S5 a shorter range for the third-order constants changes the value by 20%, so it isn't converged in that range.
This is the lattice's part alone. If it is a metal, as in the DFT that relaxed it, the electrons carry heat too and scatter the phonons, and both are left out.
The values are for a perfect crystal, and assume that the phase survives at each temperature.

Wall time and hardware
The test of anharmonicity, the third-order constants and phono3py's three runs, in the learned potential, for S5 (16 atoms in the cell): 1,188 s on one H100 and 20 CPU cores, both shared with up to five other calculations.


The mesh misses the longest sound waves, which its part of the bar doesn't cover. In other structures that left the conductivity
  too low as a rule, most of all when cold.